# Optical properties: SiMo3H22, polymorph S7

The nominal charges in SiMo3H22 are Si +4, Mo +6 and H -1.

Optical properties of SiMo3H22 in polymorph S7
Structure: S7 (P1), 52 atoms
Method: independent electrons in r²SCAN+rVV10, with an assumed damping of 0.1 eV
Left out: excitons, local fields (not in the ±; a field response has them), transitions that need a phonon, spin–orbit coupling in the spectrum, bands over 24 eV up, off-diagonal parts between bands
Not reliable: VASP's plasma energy along an axis with only two k-points, where symmetry can cancel the velocity, and so the anisotropy and the infrared along it
Not in the ±: the smearing and the few k-points, which can lower or raise VASP's plasma energy, in other structures often by over 10%


VASP, squared plasma energy along x, y, z (eV²; no gap; filling smeared by 0.2 eV; no spin)
11×7×2: 2.630, 2.346, 0.000
12×7×2: 3.187, 2.244, 0.000
13×8×2: 3.376, 2.613, 0.000
mean: 3.064, 2.401, -0.000
no free electrons' plasma edge (ε₁ is already positive at 0.1 eV) along: z

First and highest prominent peaks of the mean ε₂ between bands from 0.3 to 10 eV
1.12 eV: 8.25

Highest prominent peak of the loss function below 24 eV
20.5 eV: 1.59

Colour of reflected daylight (CIELAB)
L* 55, a* 1, b* 0

Values (of the mean spectrum of three close k-meshes; ± is their scatter, and at least the last digit; the count along a₃ wasn't varied)
Plasma energy of the free electrons, as a root mean square (eV): 1.35 ± 0.06
Greatest principal plasma energy (eV): 1.75 ± 0.11
Plasma edge along x, where ε₁ first rises through zero (eV): 0.65 ± 0.01
Plasma edge along y, where ε₁ first rises through zero (eV): 0.55 ± 0.01
Reflectance at 193 nm (%): 11.0 ± 0.1
Reflectance at 450 nm (%): 23.2 ± 0.1
Reflectance at 589 nm (%): 23.2 ± 0.2
Reflectance at 1550 nm (%): 32.7 ± 0.5



Wall time and hardware
Rough PBE steps, only to start the orbitals (for the spectrum), in VASP at 600 eV, 52 atoms of S7 (P1), 39 k-points, 116 bands: 523 s on 16 CPU cores (Intel(R) Xeon(R) Processor)
r²SCAN+rVV10, self-consistent (for the spectrum), in VASP at 600 eV, 52 atoms of S7 (P1), 39 k-points, 116 bands: 1447 s on 16 CPU cores (Intel(R) Xeon(R) Processor)
r²SCAN+rVV10, dielectric function at the held density (for the spectrum), in VASP at 600 eV, 52 atoms of S7 (P1), 78 k-points, 240 bands: 1111 s on 16 CPU cores (Intel(R) Xeon(R) Processor)
r²SCAN+rVV10, dielectric function at the held density (for the spectrum), in VASP at 600 eV, 52 atoms of S7 (P1), 86 k-points, 240 bands: 1165 s on 16 CPU cores (Intel(R) Xeon(R) Processor)
r²SCAN+rVV10, dielectric function at the held density (for the spectrum), in VASP at 600 eV, 52 atoms of S7 (P1), 106 k-points, 240 bands: 1464 s on 16 CPU cores (Intel(R) Xeon(R) Processor)

Further known sources of error: the limited number of empty bands.
